# Phonons of Li2PbO3 in DFT: Li2Pb3XeO9

Calculated with VASP (r²SCAN+rVV10) and phonopy.

## The displacements

| Run | Atom | Displacement (Å) | Energy above the undisplaced cell (meV) | Restoring force over displacement (eV/Å²) | Electronic steps |
| --- | --- | --- | --- | --- | --- |
| 1 | Li 1 | −0.0100 0.0173 −0.0000 | 1.38 | 2.878 | 10 |
| 2 | Li 1 | 0.0069 0.0000 −0.0188 | 1.69 | 2.310 | 11 |
| 3 | Li 17 | −0.0100 0.0173 −0.0000 | 2.11 | 2.746 | 12 |
| 4 | Li 17 | 0.0069 0.0000 −0.0188 | 1.80 | 1.543 | 10 |
| 5 | O 33 | −0.0200 0.0000 −0.0001 | 2.47 | 6.011 | 10 |
| 6 | O 33 | −0.0100 0.0173 −0.0000 | 2.47 | 5.967 | 10 |
| 7 | O 33 | 0.0069 0.0000 −0.0188 | 2.43 | 5.863 | 15 |
| 8 | O 49 | −0.0200 0.0000 −0.0001 | 3.56 | 10.813 | 10 |
| 9 | O 49 | −0.0100 0.0173 −0.0000 | 3.46 | 9.839 | 15 |
| 10 | O 49 | 0.0069 0.0000 −0.0188 | 3.14 | 10.119 | 13 |
| 11 | Pb 81 | −0.0100 0.0173 −0.0000 | 5.62 | 21.518 | 12 |
| 12 | Pb 81 | 0.0069 0.0000 −0.0188 | 6.61 | 26.732 | 10 |
| 13 | Li 1 | 0.0100 −0.0173 0.0000 | 2.08 | 2.084 | 12 |
| 14 | Li 17 | 0.0100 −0.0173 0.0000 | 1.88 | 3.056 | 10 |
| 15 | O 49 | 0.0200 0.0000 0.0001 | 3.40 | 11.294 | 12 |
| 16 | O 49 | 0.0100 −0.0173 0.0000 | 3.04 | 10.120 | 15 |
| 17 | O 49 | −0.0069 0.0000 0.0188 | 3.34 | 9.696 | 12 |
| 18 | Pb 81 | 0.0100 −0.0173 0.0000 | 5.52 | 21.653 | 13 |
| 19 | Li 1 | −0.0069 0.0000 0.0188 | 1.68 | 2.342 | 15 |
| 20 | Li 17 | −0.0069 0.0000 0.0188 | 1.86 | 1.583 | 8 |
| 21 | O 33 | 0.0200 0.0000 0.0001 | 2.46 | 6.009 | 16 |
| 22 | O 33 | 0.0100 −0.0173 0.0000 | 2.47 | 5.969 | 11 |
| 23 | O 33 | −0.0069 0.0000 0.0188 | 2.45 | 5.860 | 12 |
| 24 | Pb 81 | −0.0069 0.0000 0.0188 | 6.61 | 26.738 | 10 |

## The run that the report quotes

```
DAV:   4    -0.145178749408E+04    0.13431E-02   -0.47014E-02 11080   0.150E+00    0.428E-01
DAV:   5    -0.145179379828E+04   -0.63042E-02   -0.50590E-03 11288   0.395E-01    0.146E-01
DAV:   6    -0.145179560244E+04   -0.18042E-02   -0.57806E-04 11968   0.152E-01    0.631E-02
DAV:   7    -0.145179649647E+04   -0.89403E-03   -0.17792E-04 10728   0.658E-02    0.143E-02
DAV:   8    -0.145179651484E+04   -0.18370E-04   -0.95880E-06  6280   0.321E-02    0.643E-03
DAV:   9    -0.145179657055E+04   -0.55712E-04   -0.42298E-06  4928   0.129E-02    0.242E-03
DAV:  10    -0.145179657311E+04   -0.25613E-05   -0.22061E-06  4536   0.953E-03
   1 F= -.14517966E+04 E0= -.14517966E+04  d E =-.254519E-83
```

```
  FREE ENERGIE OF THE ION-ELECTRON SYSTEM (eV)
  ---------------------------------------------------
  free  energy   TOTEN  =     -1451.79657311 eV

  energy  without entropy=    -1451.79657311  energy(sigma->0) =    -1451.79657311
 POSITION                                       TOTAL-FORCE (eV/Angst)
 -----------------------------------------------------------------------------------
     -5.68006      2.24787     -6.38840        -0.007402      0.001706      0.022293
     -8.35343      6.88165     -6.39518        -0.002265      0.021913      0.001442
     -3.00669      6.88165     -6.38163         0.003241      0.025820      0.003812
     -0.33332      2.24787     -6.37486         0.000555      0.022004      0.000802
     -7.55211      2.24787     -1.29393        -0.007218      0.040289      0.021800
    -10.22548      6.88165     -1.30071         0.003215      0.016476      0.003815
     -4.87873      6.88165     -1.28716        -0.002270      0.020429      0.001435
     -2.20536      2.24787     -1.28039         0.000616      0.020384      0.000852
    -10.09078      7.01970     -8.94918        -0.001107     -0.021163     -0.003368
     -7.41741      2.38592     -8.94241        -0.007088     -0.032475     -0.015390
     -2.07067      2.38592     -8.92887        -0.007148     -0.010154     -0.015156
     -4.74404      7.01970     -8.93564         0.000148     -0.021278     -0.013161
    -11.96283      7.01970     -3.85471         0.000658     -0.021169      0.001533
     -9.28946      2.38592     -3.84794         0.000820     -0.019734      0.004101
     -3.94271      2.38592     -3.83440         0.000823     -0.022674      0.004077
     -6.61608      7.01970     -3.84117         0.000047     -0.021129      0.004077
    -11.02681      8.51674     -6.40195        -0.000351     -0.007387      0.000555
     -8.35343      3.88295     -6.39518        -0.008793     -0.006899      0.006047
     -3.00669      3.88295     -6.38163         0.016885     -0.005424      0.014261
     -5.68006      8.51674     -6.38840         0.001341     -0.004608      0.001389
    -12.89885      8.51674     -1.30748        -0.000316     -0.004983      0.000544
    -10.22548      3.88295     -1.30071         0.016556     -0.006870      0.014235
     -4.87873      3.88295     -1.28716        -0.008806     -0.005438      0.006060
     -7.55211      8.51674     -1.29393         0.001384     -0.007712      0.001369
     -4.74404      0.75083     -8.93564        -0.002781      0.006352     -0.013557
     -7.41741      5.38462     -8.94241        -0.005861      0.015517     -0.015204
     -2.07067      5.38462     -8.92887        -0.005918     -0.003065     -0.015024
      0.60271      0.75083     -8.92210         0.000951      0.006181     -0.003529
     -6.61608      0.75083     -3.84117        -0.001529      0.006221      0.003104
     -9.28946      5.38462     -3.84794        -0.000658      0.004955      0.004459
     -3.94271      5.38462     -3.83440        -0.000599      0.007479      0.004431
     -1.26934      0.75083     -3.82763         0.000210      0.006172      0.002342
    -12.03017      6.95068     -0.03047        -0.000750      0.002428      0.004662
     -9.35680      2.31689     -0.02370         0.013589      0.032310      0.043725
     -4.01006      2.31689     -0.01016         0.004993     -0.001913      0.002413
     -6.68343      6.95068     -0.01693         0.006534      0.015746      0.009592
    -10.15813      6.95068     -5.12495        -0.000073     -0.000569     -0.002883
     -7.48476      2.31689     -5.11817         0.004294      0.002643     -0.008239
     -2.13801      2.31689     -5.10463        -0.005710     -0.002721     -0.008233
     -4.81139      6.95068     -5.11140        -0.002183     -0.006825     -0.008628
     -1.20199      6.95068     -7.65186        -0.000864     -0.002307      0.004578
      1.47138      2.31689     -7.64509         0.005063      0.001788      0.002466
     -3.87536      2.31689     -7.65864         0.015159     -0.034495      0.044648
     -6.54874      6.95068     -7.66541         0.006444     -0.015774      0.009547
     -3.07404      6.95068     -2.55739        -0.000086      0.000517     -0.002904
     -0.40066      2.31689     -2.55062        -0.005880      0.003073     -0.008474
     -5.74741      2.31689     -2.56417         0.004087     -0.002495     -0.008353
     -8.42078      6.95068     -2.57094        -0.002180      0.006804     -0.008719
     -4.77172      0.74388     -5.14557        -0.001632     -0.001365     -0.015950
     -7.44509      5.37766     -5.15234         0.004658     -0.007259     -0.024280
     -2.09835      5.37766     -5.13880        -0.007425     -0.006984     -0.011863
      0.57502      0.74388     -5.13202        -0.002936     -0.006707     -0.011147
     -6.64377      0.74388     -0.05110         0.001967     -0.015686     -0.003427
     -9.31714      5.37766     -0.05787         0.002686     -0.028331      0.033543
     -3.97039      5.37766     -0.04432         0.004514     -0.005567     -0.007831
     -1.29702      0.74388     -0.03755        -0.009292     -0.008424     -0.004587
     -6.58840      0.74388     -7.63124         0.007494      0.002812      0.013630
     -9.26177      5.37766     -7.63801         0.009906     -0.007487      0.009285
     -3.91503      5.37766     -7.62447         0.009387      0.017018      0.051423
     -1.24166      0.74388     -7.61770        -0.003617     -0.004722      0.012209
     -8.46044      0.74388     -2.53677         0.003958     -0.011771      0.000940
    -11.13382      5.37766     -2.54354        -0.001884     -0.006115      0.005013
     -5.78707      5.37766     -2.53000         0.010029     -0.005900     -0.007428
     -3.11370      0.74388     -2.52323         0.002451     -0.006400      0.005920
    -10.99912      8.52369    -10.19202         0.004478      0.000646      0.012530
     -8.32575      3.88991    -10.18525         0.001832      0.006020      0.016152
     -2.97901      3.88991    -10.17171        -0.094296      0.014647      0.080271
     -5.65238      8.52369    -10.17848         0.000647      0.008133      0.012960
    -12.87117      8.52369     -5.09755         0.002588      0.006276      0.005961
    -10.19779      3.88991     -5.09078         0.002500      0.007432      0.004839
     -4.85105      3.88991     -5.07723         0.005129      0.007932     -0.014408
     -7.52442      8.52369     -5.08401         0.003711      0.006918      0.004682
     -9.18244      8.52369     -7.70635        -0.000985      0.012406     -0.004507
     -6.50907      3.88991     -7.69957        -0.111693     -0.001178      0.070006
     -1.16233      3.88991     -7.68603        -0.003683      0.007054     -0.000806
     -3.83570      8.52369     -7.69280        -0.004733      0.005081     -0.003948
    -11.05449      8.52369     -2.61188        -0.002838      0.006844     -0.010979
     -8.38112      3.88991     -2.60510        -0.000265      0.005073     -0.031166
     -3.03437      3.88991     -2.59156        -0.002902      0.005802     -0.012174
     -5.70774      8.52369     -2.59833        -0.001751      0.006082     -0.012341
     -4.75094      3.80267     -8.91687         0.195380     -0.007503     -0.497928
     -7.41741      8.43645     -8.94241        -0.001713     -0.002573     -0.019785
     -2.07067      8.43645     -8.92887        -0.001721     -0.009440     -0.019837
      0.60271      3.80267     -8.92210        -0.008172     -0.005931     -0.011916
     -6.61608      3.80267     -3.84117        -0.013008     -0.006059      0.031099
     -9.28946      8.43645     -3.84794         0.002143     -0.011250      0.010540
     -3.94271      8.43645     -3.83440         0.002215     -0.000713      0.010672
     -1.26934      3.80267     -3.82763         0.005636     -0.005988      0.010647
    -11.02681      5.46490     -6.40195         0.000628      0.005568      0.001288
     -8.35343      0.83112     -6.39518        -0.003587      0.001235      0.002587
     -3.00669      0.83112     -6.38163         0.010785     -0.012455      0.019456
     -5.68006      5.46490     -6.38840        -0.022396      0.082931      0.089669
    -12.89885      5.46490     -1.30748         0.000446      0.006233      0.001262
    -10.22548      0.83112     -1.30071         0.010978      0.024188      0.019661
     -4.87873      0.83112     -1.28716        -0.003501      0.010477      0.002573
     -7.55211      5.46490     -1.29393        -0.021896     -0.068946      0.087843
 -----------------------------------------------------------------------------------
    total drift:                               -0.000569     -0.000417     -0.000150
```

## Frequencies at the wave vectors that the supercell holds, in THz

(0.500, 0.500, 0.000): 1.46 2.16 2.94 3.35 3.64 3.91 4.55 4.66 4.92 5.21 5.64 6.06 6.11 6.72 7.02 7.51 8.63 8.86 9.27 9.31 9.43 10.00 10.21 10.68 10.71 11.55 11.75 12.55 12.97 13.99 14.49 14.77 15.56 16.37 16.43 20.56

(0.000, 0.500, 0.500): 1.58 2.15 2.92 3.49 3.88 4.10 4.40 4.44 5.05 5.31 5.74 5.93 6.17 6.86 6.90 7.29 7.84 8.20 8.46 9.70 9.86 9.86 10.20 11.06 11.39 11.40 11.63 12.39 13.43 13.64 14.60 14.82 15.26 16.51 16.98 19.56

(0.000, 0.000, 0.500): 1.72 1.72 3.28 3.28 4.05 4.05 4.42 4.42 4.82 4.82 6.22 6.22 6.74 6.74 7.97 7.97 8.55 8.55 8.75 8.75 10.30 10.30 10.67 10.67 11.25 11.25 11.67 11.67 12.98 12.98 14.52 14.52 15.33 15.33 19.22 19.22

(0.000, 0.500, 0.000): 1.87 2.26 2.95 3.23 3.85 4.25 4.57 4.81 5.25 5.39 5.66 5.82 6.92 7.03 7.14 7.93 8.11 8.18 8.81 9.09 9.65 9.66 10.02 10.61 10.99 11.64 12.34 12.63 12.69 13.90 14.08 15.11 15.27 15.63 18.40 19.86

(0.500, 0.500, 0.500): 2.46 2.46 2.57 2.57 4.33 4.33 5.06 5.06 5.46 5.46 5.66 5.66 6.66 6.66 7.26 7.26 8.31 8.31 8.94 8.94 10.11 10.11 10.48 10.48 11.07 11.07 12.46 12.46 13.62 13.62 14.38 14.38 15.32 15.32 19.14 19.14

Further known sources of error: the electrons' incomplete convergence; the PAW files or their frozen cores.
